# A comparison of methods: Rb9Ca5Sn4H27 (part 2 of 2)

The nominal charges in Rb9Ca5Sn4H27 are Rb +1, Ca +2, Sn +2 and H -1.

VASP's OUTCAR for polymorph S103, relaxed in r2SCAN+D4
  FREE ENERGIE OF THE ION-ELECTRON SYSTEM (eV)
  ---------------------------------------------------
  free  energy   TOTEN  =      -412.39085717 eV
  energy  without entropy=     -412.39085717  energy(sigma->0) =     -412.39085717
  Edisp (eV):   -1.42355
  in kB      -1.52438    -1.42460    -1.38581    -0.01610     0.04687     0.00854
  external pressure =       -1.44 kB  Pullay stress =        0.00 kB
 VOLUME and BASIS-vectors are now :
 -----------------------------------------------------------------------------
  energy-cutoff  :      600.00
  volume of cell :      914.54
      direct lattice vectors                 reciprocal lattice vectors
     5.990353858 -0.004823000  0.001270907     0.166887634 -0.056171674  0.010307425
     2.978448208  8.847906808 -0.006251483     0.000095705  0.112973057 -0.022374320
     0.084450575  3.415805585 17.247544396    -0.000012263  0.000045087  0.057970399
  length of vectors
     5.990355934  9.335772475 17.582737198     0.176388725  0.115167404  0.057970418

VASP's OUTCAR for polymorph S2, relaxed in r2SCAN+D3(BJ)
  FREE ENERGIE OF THE ION-ELECTRON SYSTEM (eV)
  ---------------------------------------------------
  free  energy   TOTEN  =      -413.67620144 eV
  energy  without entropy=     -413.67620144  energy(sigma->0) =     -413.67620144
 Edisp (eV)   -2.61952
  in kB      -1.52746    -1.46135    -1.35865    -0.02969    -0.07614     0.07973
  external pressure =       -1.45 kB  Pullay stress =        0.00 kB
 VOLUME and BASIS-vectors are now :
 -----------------------------------------------------------------------------
  energy-cutoff  :      600.00
  volume of cell :      870.22
      direct lattice vectors                 reciprocal lattice vectors
     6.634478852 -0.000710168  0.000826133     0.150727008  0.022412345  0.025139758
    -1.483108958  9.973765479  0.000362148     0.000007198  0.100263075  0.028381025
    -1.639930911 -3.722453270 13.150913734    -0.000009469 -0.000004169  0.076037983
  length of vectors
     6.634478941 10.083432459 13.765629799     0.154444008  0.104202528  0.076037984

VASP's OUTCAR for polymorph S2, relaxed in r2SCAN+D4
  FREE ENERGIE OF THE ION-ELECTRON SYSTEM (eV)
  ---------------------------------------------------
  free  energy   TOTEN  =      -412.56339860 eV
  energy  without entropy=     -412.56339860  energy(sigma->0) =     -412.56339860
  Edisp (eV):   -1.47295
  in kB      -1.61809    -1.54694    -1.46042    -0.02242    -0.05969     0.09561
  external pressure =       -1.54 kB  Pullay stress =        0.00 kB
 VOLUME and BASIS-vectors are now :
 -----------------------------------------------------------------------------
  energy-cutoff  :      600.00
  volume of cell :      884.97
      direct lattice vectors                 reciprocal lattice vectors
     6.664208420  0.003098244  0.005271650     0.150025398  0.022146551  0.024823713
    -1.484049227 10.029342241  0.021339891    -0.000068450  0.099637788  0.027973059
    -1.640628000 -3.715443817 13.230097418    -0.000059669 -0.000169538  0.075530222
  length of vectors
     6.664211225 10.138568108 13.839496403     0.153669472  0.103490026  0.075530436

VASP's OUTCAR for polymorph S186, relaxed in r2SCAN+D3(BJ)
  FREE ENERGIE OF THE ION-ELECTRON SYSTEM (eV)
  ---------------------------------------------------
  free  energy   TOTEN  =      -413.40956712 eV
  energy  without entropy=     -413.40956712  energy(sigma->0) =     -413.40956712
 Edisp (eV)   -2.53206
  in kB      -1.41847    -1.34816    -1.27947     0.05206     0.04655    -0.07923
  external pressure =       -1.35 kB  Pullay stress =        0.00 kB
 VOLUME and BASIS-vectors are now :
 -----------------------------------------------------------------------------
  energy-cutoff  :      600.00
  volume of cell :      902.87
      direct lattice vectors                 reciprocal lattice vectors
     5.964909395 -0.002575861  0.001644727     0.167628253 -0.054471626 -0.016813764
     2.800159685  8.616539280  0.001723307     0.000056113  0.116041992 -0.021766670
     2.832097070  3.293461210 17.565328866    -0.000015701 -0.000006284  0.056934042
  length of vectors
     5.964910178  9.060112935 18.094431152     0.177056748  0.118065808  0.056934044

VASP's OUTCAR for polymorph S186, relaxed in r2SCAN+D4
  FREE ENERGIE OF THE ION-ELECTRON SYSTEM (eV)
  ---------------------------------------------------
  free  energy   TOTEN  =      -412.31820005 eV
  energy  without entropy=     -412.31820005  energy(sigma->0) =     -412.31820005
  Edisp (eV):   -1.40594
  in kB      -1.75906    -1.79690    -1.65422    -0.03880     0.01178     0.03820
  external pressure =       -1.74 kB  Pullay stress =        0.00 kB
 VOLUME and BASIS-vectors are now :
 -----------------------------------------------------------------------------
  energy-cutoff  :      600.00
  volume of cell :      918.98
      direct lattice vectors                 reciprocal lattice vectors
     5.995063546  0.004615650 -0.001182880     0.166842511 -0.054411633 -0.016646435
     2.824735339  8.663274816 -0.005826858    -0.000093128  0.115445683 -0.021518889
     2.842056598  3.300789528 17.695951866     0.000011122  0.000034376  0.056501901
  length of vectors
     5.995065439  9.112161886 18.224138104     0.176278623  0.117434139  0.056501913

VASP's OUTCAR for polymorph S314, relaxed in r2SCAN+D3(BJ)
  FREE ENERGIE OF THE ION-ELECTRON SYSTEM (eV)
  ---------------------------------------------------
  free  energy   TOTEN  =      -413.37461682 eV
  energy  without entropy=     -413.37461682  energy(sigma->0) =     -413.37461682
 Edisp (eV)   -2.53752
  in kB      -1.32331    -1.28215    -1.22788     0.06281     0.03379    -0.00325
  external pressure =       -1.28 kB  Pullay stress =        0.00 kB
 VOLUME and BASIS-vectors are now :
 -----------------------------------------------------------------------------
  energy-cutoff  :      600.00
  volume of cell :      900.43
      direct lattice vectors                 reciprocal lattice vectors
     6.041758018  0.000207546  0.001689759     0.165502185  0.055794045  0.038031604
    -2.883014431  8.551949259 -0.000069709    -0.000010722  0.116928986  0.023976105
    -2.799690701 -3.573371561 17.425711979    -0.000016049 -0.000004943  0.057382872
  length of vectors
     6.041758258  9.024832870 18.007295475     0.178746613  0.119361810  0.057382875

VASP's OUTCAR for polymorph S314, relaxed in r2SCAN+D4
  FREE ENERGIE OF THE ION-ELECTRON SYSTEM (eV)
  ---------------------------------------------------
  free  energy   TOTEN  =      -412.28267021 eV
  energy  without entropy=     -412.28267021  energy(sigma->0) =     -412.28267021
  Edisp (eV):   -1.41643
  in kB      -0.92898    -0.71893    -0.88235     0.02651    -0.07142    -0.00465
  external pressure =       -0.84 kB  Pullay stress =        0.00 kB
 VOLUME and BASIS-vectors are now :
 -----------------------------------------------------------------------------
  energy-cutoff  :      600.00
  volume of cell :      913.59
      direct lattice vectors                 reciprocal lattice vectors
     6.066129716 -0.004594179  0.001833771     0.164880564  0.055728484  0.037702287
    -2.901448690  8.579985774  0.006442608     0.000081110  0.116559936  0.023708798
    -2.807744841 -3.568526083 17.553606330    -0.000017254 -0.000048602  0.056955710
  length of vectors
     6.066131733  9.057295507 18.131379007     0.178080675  0.118946762  0.056955734

VASP's OUTCAR for polymorph S508, relaxed in r2SCAN+D3(BJ)
  FREE ENERGIE OF THE ION-ELECTRON SYSTEM (eV)
  ---------------------------------------------------
  free  energy   TOTEN  =      -413.15370577 eV
  energy  without entropy=     -413.15370577  energy(sigma->0) =     -413.15370577
 Edisp (eV)   -2.45732
  in kB      -2.49062    -1.64726    -1.60448     0.04155     0.00281    -0.02872
  external pressure =       -1.91 kB  Pullay stress =        0.00 kB
 VOLUME and BASIS-vectors are now :
 -----------------------------------------------------------------------------
  energy-cutoff  :      600.00
  volume of cell :      933.64
      direct lattice vectors                 reciprocal lattice vectors
     6.157854407 -0.001503855  0.001469776     0.162402420  0.054879130  0.021821264
    -2.856359212  8.453544217 -0.001993559     0.000023104  0.118307105  0.024250567
    -1.167758800 -3.676527252 17.937158793    -0.000013305  0.000008652  0.055751097
  length of vectors
     6.157854766  8.923071318 18.347266249     0.172807501  0.120766972  0.055751099

VASP's OUTCAR for polymorph S508, relaxed in r2SCAN+D4
  FREE ENERGIE OF THE ION-ELECTRON SYSTEM (eV)
  ---------------------------------------------------
  free  energy   TOTEN  =      -412.11740692 eV
  energy  without entropy=     -412.11740692  energy(sigma->0) =     -412.11740692
  Edisp (eV):   -1.39423
  in kB      -2.17284    -1.37813    -1.35261     0.06941    -0.03843     0.01135
  external pressure =       -1.63 kB  Pullay stress =        0.00 kB
 VOLUME and BASIS-vectors are now :
 -----------------------------------------------------------------------------
  energy-cutoff  :      600.00
  volume of cell :      947.56
      direct lattice vectors                 reciprocal lattice vectors
     6.180933243 -0.006961540 -0.000333507     0.161850768  0.054806089  0.021769759
    -2.874553512  8.492450211 -0.008695025     0.000134007  0.117821774  0.024191192
    -1.174141523 -3.707259264 18.062491785     0.000003053  0.000057730  0.055375394
  length of vectors
     6.180937172  8.965759537 18.476362983     0.172259400  0.120279684  0.055375424

VASP's OUTCAR for CaH2, relaxed in r2SCAN+D3(BJ)
  FREE ENERGIE OF THE ION-ELECTRON SYSTEM (eV)
  ---------------------------------------------------
  free  energy   TOTEN  =       -84.53947312 eV
  energy  without entropy=      -84.53947312  energy(sigma->0) =      -84.53947312
 Edisp (eV)   -0.92653
  in kB      -2.68912    -2.76349    -2.73394    -0.00000     0.00000     0.00000
  external pressure =       -2.73 kB  Pullay stress =        0.00 kB
 VOLUME and BASIS-vectors are now :
 -----------------------------------------------------------------------------
  energy-cutoff  :      600.00
  volume of cell :      138.20
      direct lattice vectors                 reciprocal lattice vectors
     0.000000000 -3.527878828  0.000000000    -0.000000000 -0.283456448 -0.000000000
    -5.835478572  0.000000000  0.000000000    -0.171365551 -0.000000000 -0.000000000
     0.000000000  0.000000000 -6.712906088    -0.000000000 -0.000000000 -0.148966779
  length of vectors
     3.527878828  5.835478572  6.712906088     0.283456448  0.171365551  0.148966779

VASP's OUTCAR for CaH2, relaxed in r2SCAN+D4
  FREE ENERGIE OF THE ION-ELECTRON SYSTEM (eV)
  ---------------------------------------------------
  free  energy   TOTEN  =       -84.10118501 eV
  energy  without entropy=      -84.10118501  energy(sigma->0) =      -84.10118501
  Edisp (eV):   -0.48008
  in kB      -2.75929    -2.75141    -2.79537     0.00000     0.00000     0.00000
  external pressure =       -2.77 kB  Pullay stress =        0.00 kB
 VOLUME and BASIS-vectors are now :
 -----------------------------------------------------------------------------
  energy-cutoff  :      600.00
  volume of cell :      139.85
      direct lattice vectors                 reciprocal lattice vectors
     0.000000000 -3.542107086  0.000000000     0.000000000 -0.282317834  0.000000000
    -5.863605547  0.000000000  0.000000000    -0.170543532  0.000000000  0.000000000
     0.000000000  0.000000000 -6.733484788     0.000000000  0.000000000 -0.148511511
  length of vectors
     3.542107086  5.863605547  6.733484788     0.282317834  0.170543532  0.148511511

VASP's OUTCAR for Rb2CaH4, relaxed in r2SCAN+D3(BJ)
  FREE ENERGIE OF THE ION-ELECTRON SYSTEM (eV)
  ---------------------------------------------------
  free  energy   TOTEN  =       -61.54740037 eV
  energy  without entropy=      -61.54740037  energy(sigma->0) =      -61.54740037
 Edisp (eV)   -0.40971
  in kB      -1.28489    -1.28489    -1.26978     0.00000    -0.00000     0.00000
  external pressure =       -1.28 kB  Pullay stress =        0.00 kB
 VOLUME and BASIS-vectors are now :
 -----------------------------------------------------------------------------
  energy-cutoff  :      600.00
  volume of cell :      144.92
      direct lattice vectors                 reciprocal lattice vectors
     0.000000000 -4.446459490  0.000000000     0.000000000 -0.224898035  0.068212312
    -4.446459490  0.000000000  0.000000000    -0.224898035  0.000000000 -0.068212312
     2.223229745 -2.223229745 -7.330054985     0.000000000  0.000000000 -0.136424625
  length of vectors
     4.446459490  4.446459490  7.975914185     0.235014990  0.235014990  0.136424625

VASP's OUTCAR for Rb2CaH4, relaxed in r2SCAN+D4
  FREE ENERGIE OF THE ION-ELECTRON SYSTEM (eV)
  ---------------------------------------------------
  free  energy   TOTEN  =       -61.38718651 eV
  energy  without entropy=      -61.38718651  energy(sigma->0) =      -61.38718651
  Edisp (eV):   -0.24578
  in kB      -1.00047    -1.00047    -1.02919     0.00000    -0.00000    -0.00000
  external pressure =       -1.01 kB  Pullay stress =        0.00 kB
 VOLUME and BASIS-vectors are now :
 -----------------------------------------------------------------------------
  energy-cutoff  :      600.00
  volume of cell :      146.61
      direct lattice vectors                 reciprocal lattice vectors
     0.000000000 -4.461909916  0.000000000     0.000000000 -0.224119272  0.067896923
    -4.461909916 -0.000000000 -0.000000000    -0.224119272 -0.000000000 -0.067896923
     2.230954958 -2.230954958 -7.364104006     0.000000000  0.000000000 -0.135793845
  length of vectors
     4.461909916  4.461909916  8.011513456     0.234178223  0.234178223  0.135793845

VASP's OUTCAR for H, relaxed in r2SCAN+D3(BJ)
  FREE ENERGIE OF THE ION-ELECTRON SYSTEM (eV)
  ---------------------------------------------------
  free  energy   TOTEN  =       -13.84336129 eV
  energy  without entropy=      -13.84336129  energy(sigma->0) =      -13.84336129
 Edisp (eV)   -0.03571
  in kB      -3.80699    -3.81362    -3.80918     0.00000     0.00000     0.02110
  external pressure =       -3.81 kB  Pullay stress =        0.00 kB
 VOLUME and BASIS-vectors are now :
 -----------------------------------------------------------------------------
  energy-cutoff  :      600.00
  volume of cell :       50.75
      direct lattice vectors                 reciprocal lattice vectors
    -3.294816700 -0.000000000 -0.000474039    -0.303508427  0.000000000  0.009772819
    -0.106174288 -0.000000000 -3.297389461     0.000043633 -0.000000000 -0.303271617
    -0.000000000 -4.671071311  0.000000000     0.000000000 -0.214083651  0.000000000
  length of vectors
     3.294816734  3.299098397  4.671071311     0.303665726  0.303271620  0.214083651

VASP's OUTCAR for H, relaxed in r2SCAN+D4
  FREE ENERGIE OF THE ION-ELECTRON SYSTEM (eV)
  ---------------------------------------------------
  free  energy   TOTEN  =       -13.83893885 eV
  energy  without entropy=      -13.83893885  energy(sigma->0) =      -13.83893885
  Edisp (eV):   -0.02996
  in kB      -3.73658    -3.70987    -3.72865     0.00000     0.00000     0.01494
  external pressure =       -3.73 kB  Pullay stress =        0.00 kB
 VOLUME and BASIS-vectors are now :
 -----------------------------------------------------------------------------
  energy-cutoff  :      600.00
  volume of cell :       53.25
      direct lattice vectors                 reciprocal lattice vectors
    -3.348261076 -0.000000000 -0.001430309    -0.298666639  0.000000000  0.009705765
    -0.108850548 -0.000000000 -3.349558627     0.000127535  0.000000000 -0.298550942
     0.000000000 -4.747970732  0.000000000     0.000000000 -0.210616294  0.000000000
  length of vectors
     3.348261382  3.351326817  4.747970732     0.298824301  0.298550969  0.210616294

VASP's OUTCAR for RbSnH, relaxed in r2SCAN+D3(BJ)
  FREE ENERGIE OF THE ION-ELECTRON SYSTEM (eV)
  ---------------------------------------------------
  free  energy   TOTEN  =       -90.80297642 eV
  energy  without entropy=      -90.80297642  energy(sigma->0) =      -90.80297642
 Edisp (eV)   -0.47752
  in kB      -0.65726    -2.46429    -0.48226     0.00000     0.00000    -0.16278
  external pressure =       -1.20 kB  Pullay stress =        0.00 kB
 VOLUME and BASIS-vectors are now :
 -----------------------------------------------------------------------------
  energy-cutoff  :      600.00
  volume of cell :      179.08
      direct lattice vectors                 reciprocal lattice vectors
     0.000000000 -4.692060288  0.000000000     0.000000000 -0.213125991  0.000000000
    -5.563218576  0.000000000 -0.001068371    -0.179738116  0.000000000 -0.072609429
     2.771260911  0.000000000 -6.860007349     0.000027992  0.000000000 -0.145761130
  length of vectors
     4.692060288  5.563218678  7.398620673     0.213125991  0.193850250  0.145761133

VASP's OUTCAR for RbSnH, relaxed in r2SCAN+D4
  FREE ENERGIE OF THE ION-ELECTRON SYSTEM (eV)
  ---------------------------------------------------
  free  energy   TOTEN  =       -90.57667588 eV
  energy  without entropy=      -90.57667588  energy(sigma->0) =      -90.57667588
  Edisp (eV):   -0.24523
  in kB      -0.66252    -2.45841    -0.55707     0.00000     0.00000    -0.10528
  external pressure =       -1.23 kB  Pullay stress =        0.00 kB
 VOLUME and BASIS-vectors are now :
 -----------------------------------------------------------------------------
  energy-cutoff  :      600.00
  volume of cell :      181.95
      direct lattice vectors                 reciprocal lattice vectors
    -0.000000000 -4.704951597  0.000000000     0.000000000 -0.212542038  0.000000000
    -5.610756303  0.000000000  0.004185293    -0.178283128  0.000000000 -0.072440133
     2.801461057 -0.000000000 -6.894703528    -0.000108223  0.000000000 -0.145082842
  length of vectors
     4.704951597  5.610757864  7.442118032     0.212542038  0.192438163  0.145082882

VASP's OUTCAR for RbSn, relaxed in r2SCAN+D3(BJ)
  FREE ENERGIE OF THE ION-ELECTRON SYSTEM (eV)
  ---------------------------------------------------
  free  energy   TOTEN  =      -670.11468669 eV
  energy  without entropy=     -670.11468669  energy(sigma->0) =     -670.11468669
 Edisp (eV)   -3.52911
  in kB      -0.34701    -0.34701    -0.33700     0.00000    -0.00000     0.00000
  external pressure =       -0.34 kB  Pullay stress =        0.00 kB
 VOLUME and BASIS-vectors are now :
 -----------------------------------------------------------------------------
  energy-cutoff  :      600.00
  volume of cell :     1314.58
      direct lattice vectors                 reciprocal lattice vectors
   -11.698715239 -0.000000000  0.000000000    -0.085479472  0.000000000 -0.052054744
     0.000000000 11.698715239  0.000000000    -0.000000000  0.085479472 -0.052054744
     5.849357619 -5.849357619 -9.605272440    -0.000000000  0.000000000 -0.104109488
  length of vectors
    11.698715239 11.698715239 12.676404370     0.100082149  0.100082149  0.104109488

VASP's OUTCAR for RbSn, relaxed in r2SCAN+D4
  FREE ENERGIE OF THE ION-ELECTRON SYSTEM (eV)
  ---------------------------------------------------
  free  energy   TOTEN  =      -668.21179337 eV
  energy  without entropy=     -668.21179337  energy(sigma->0) =     -668.21179337
  Edisp (eV):   -1.57875
  in kB      -0.25550    -0.25550    -0.26655     0.00000    -0.00000     0.00000
  external pressure =       -0.26 kB  Pullay stress =        0.00 kB
 VOLUME and BASIS-vectors are now :
 -----------------------------------------------------------------------------
  energy-cutoff  :      600.00
  volume of cell :     1337.24
      direct lattice vectors                 reciprocal lattice vectors
   -11.770098447  0.000000000  0.000000000    -0.084961057  0.000000000 -0.051799107
    -0.000000000 11.770098447  0.000000000    -0.000000000  0.084961057 -0.051799107
     5.885049224 -5.885049224 -9.652676102    -0.000000000  0.000000000 -0.103598214
  length of vectors
    11.770098447 11.770098447 12.745264401     0.099506425  0.099506425  0.103598214

VASP's OUTCAR for RbSn, relaxed in r2SCAN+rVV10
  FREE ENERGIE OF THE ION-ELECTRON SYSTEM (eV)
  ---------------------------------------------------
  free  energy   TOTEN  =      -655.1222846653 eV
  energy  without entropy=     -655.1222846653  energy(sigma->0) =     -655.12228467
  in kB       -0.6901961     -0.6901961     -0.6205000      0.0000000      0.0000000     -0.0000000
  external PRESSURE =      -0.6669641 kB  Pullay stress =       0.0000000 kB
 VOLUME and BASIS-vectors are now :
 -----------------------------------------------------------------------------
  energy-cutoff  :      600.00
  volume of cell :     1313.77
      direct lattice vectors                 reciprocal lattice vectors
   -11.695791645  0.000000000  0.000000000    -0.085500839 -0.000000000 -0.052060532
     0.000000000 11.695791645 -0.000000000    -0.000000000  0.085500839 -0.052060532
     5.847895823 -5.847895823 -9.604204650    -0.000000000 -0.000000000 -0.104121063
  length of vectors
    11.695791645 11.695791645 12.674246253     0.100103409  0.100103409  0.104121063

VASP's OUTCAR for RbCaH3, relaxed in r2SCAN+D3(BJ)
  FREE ENERGIE OF THE ION-ELECTRON SYSTEM (eV)
  ---------------------------------------------------
  free  energy   TOTEN  =       -41.29367601 eV
  energy  without entropy=      -41.29367601  energy(sigma->0) =      -41.29367601
 Edisp (eV)   -0.30745
  in kB      -1.49531    -1.49531    -1.49531    -0.00000    -0.00000     0.00000
  external pressure =       -1.50 kB  Pullay stress =        0.00 kB
 VOLUME and BASIS-vectors are now :
 -----------------------------------------------------------------------------
  energy-cutoff  :      600.00
  volume of cell :       90.02
      direct lattice vectors                 reciprocal lattice vectors
     4.481724611  0.000000000  0.000000000     0.223128391  0.000000000  0.000000000
     0.000000000  4.481724611  0.000000000     0.000000000  0.223128391  0.000000000
     0.000000000  0.000000000  4.481724611     0.000000000  0.000000000  0.223128391
  length of vectors
     4.481724611  4.481724611  4.481724611     0.223128391  0.223128391  0.223128391

VASP's OUTCAR for RbCaH3, relaxed in r2SCAN+D4
  FREE ENERGIE OF THE ION-ELECTRON SYSTEM (eV)
  ---------------------------------------------------
  free  energy   TOTEN  =       -41.15843165 eV
  energy  without entropy=      -41.15843165  energy(sigma->0) =      -41.15843165
  Edisp (eV):   -0.16962
  in kB      -1.49054    -1.49054    -1.49054     0.00000     0.00000    -0.00000
  external pressure =       -1.49 kB  Pullay stress =        0.00 kB
 VOLUME and BASIS-vectors are now :
 -----------------------------------------------------------------------------
  energy-cutoff  :      600.00
  volume of cell :       91.04
      direct lattice vectors                 reciprocal lattice vectors
     4.498529125 -0.000000000  0.000000000     0.222294882  0.000000000  0.000000000
     0.000000000  4.498529125  0.000000000     0.000000000  0.222294882 -0.000000000
     0.000000000  0.000000000  4.498529125    -0.000000000  0.000000000  0.222294882
  length of vectors
     4.498529125  4.498529125  4.498529125     0.222294882  0.222294882  0.222294882

VASP's OUTCAR for RbCaH3, relaxed in r2SCAN+rVV10
  FREE ENERGIE OF THE ION-ELECTRON SYSTEM (eV)
  ---------------------------------------------------
  free  energy   TOTEN  =       -40.3680622348 eV
  energy  without entropy=      -40.3680622348  energy(sigma->0) =      -40.36806223
  in kB       -1.4721139     -1.4721139     -1.4721139     -0.0000000     -0.0000000      0.0000000
  external PRESSURE =      -1.4721139 kB  Pullay stress =       0.0000000 kB
 VOLUME and BASIS-vectors are now :
 -----------------------------------------------------------------------------
  energy-cutoff  :      600.00
  volume of cell :       90.60
      direct lattice vectors                 reciprocal lattice vectors
     4.491350184  0.000000000  0.000000000     0.222650196  0.000000000  0.000000000
     0.000000000  4.491350184  0.000000000     0.000000000  0.222650196  0.000000000
     0.000000000  0.000000000  4.491350184     0.000000000  0.000000000  0.222650196
  length of vectors
     4.491350184  4.491350184  4.491350184     0.222650196  0.222650196  0.222650196

VASP's OUTCAR for H2 gas, relaxed in r2SCAN+D3(BJ)
  FREE ENERGIE OF THE ION-ELECTRON SYSTEM (eV)
  ---------------------------------------------------
  free  energy   TOTEN  =        -6.90710176 eV
  energy  without entropy=       -6.90710176  energy(sigma->0) =       -6.90710176
 Edisp (eV)   -0.00060
  in kB      -0.06120    -0.06067    -0.05795     0.00000     0.00003     0.00007
  external pressure =       -0.06 kB  Pullay stress =        0.00 kB
 VOLUME and BASIS-vectors are now :
 -----------------------------------------------------------------------------
  energy-cutoff  :      600.00
  volume of cell :     1541.11
      direct lattice vectors                 reciprocal lattice vectors
    11.018440000  0.000000000  0.000000000     0.090756949 -0.000000000 -0.000000000
     0.000000000 11.334060000  0.000000000    -0.000000000  0.088229637 -0.000000000
     0.000000000  0.000000000 12.340380000     0.000000000 -0.000000000  0.081034782
  length of vectors
    11.018440000 11.334060000 12.340380000     0.090756949  0.088229637  0.081034782

VASP's OUTCAR for H2 gas, relaxed in r2SCAN+D4
  FREE ENERGIE OF THE ION-ELECTRON SYSTEM (eV)
  ---------------------------------------------------
  free  energy   TOTEN  =        -6.90701610 eV
  energy  without entropy=       -6.90701610  energy(sigma->0) =       -6.90701610
  Edisp (eV):   -0.00051
  in kB      -0.06120    -0.06067    -0.05812     0.00000     0.00004     0.00007
  external pressure =       -0.06 kB  Pullay stress =        0.00 kB
 VOLUME and BASIS-vectors are now :
 -----------------------------------------------------------------------------
  energy-cutoff  :      600.00
  volume of cell :     1541.11
      direct lattice vectors                 reciprocal lattice vectors
    11.018440000  0.000000000  0.000000000     0.090756949 -0.000000000 -0.000000000
     0.000000000 11.334060000  0.000000000    -0.000000000  0.088229637 -0.000000000
     0.000000000  0.000000000 12.340380000     0.000000000 -0.000000000  0.081034782
  length of vectors
    11.018440000 11.334060000 12.340380000     0.090756949  0.088229637  0.081034782

VASP's OUTCAR for H2 gas, relaxed in r2SCAN+rVV10
  FREE ENERGIE OF THE ION-ELECTRON SYSTEM (eV)
  ---------------------------------------------------
  free  energy   TOTEN  =        -6.8166206694 eV
  energy  without entropy=       -6.8166206694  energy(sigma->0) =       -6.81662067
  in kB       -0.0612487     -0.0607115     -0.0563294     -0.0000011     -0.0000455      0.0001158
  external PRESSURE =      -0.0594299 kB  Pullay stress =       0.0000000 kB
 VOLUME and BASIS-vectors are now :
 -----------------------------------------------------------------------------
  energy-cutoff  :      600.00
  volume of cell :     1541.11
      direct lattice vectors                 reciprocal lattice vectors
    11.018440000  0.000000000  0.000000000     0.090756949 -0.000000000 -0.000000000
     0.000000000 11.334060000  0.000000000     0.000000000  0.088229637 -0.000000000
     0.000000000  0.000000000 12.340380000     0.000000000 -0.000000000  0.081034782
  length of vectors
    11.018440000 11.334060000 12.340380000     0.090756949  0.088229637  0.081034782

VASP's OUTCAR for Ca5Sn3H, relaxed in r2SCAN+D3(BJ)
  FREE ENERGIE OF THE ION-ELECTRON SYSTEM (eV)
  ---------------------------------------------------
  free  energy   TOTEN  =      -291.57828835 eV
  energy  without entropy=     -291.50940139  energy(sigma->0) =     -291.54384487
 Edisp (eV)   -2.56322
  in kB      -1.34966    -1.34966     0.19251     0.00000     0.00000     0.00000
  external pressure =       -0.84 kB  Pullay stress =        0.00 kB
 VOLUME and BASIS-vectors are now :
 -----------------------------------------------------------------------------
  energy-cutoff  :      600.00
  volume of cell :      486.73
      direct lattice vectors                 reciprocal lattice vectors
    -8.133885270  0.000000000 -0.000000000    -0.122942477  0.000000000 -0.067963749
    -0.000000000  8.133885270  0.000000000     0.000000000  0.122942477 -0.067963749
     4.066942635 -4.066942635 -7.356863134     0.000000000  0.000000000 -0.135927498
  length of vectors
     8.133885270  8.133885270  9.338280354     0.140477485  0.140477485  0.135927498

VASP's OUTCAR for Ca5Sn3H, relaxed in r2SCAN+D4
  FREE ENERGIE OF THE ION-ELECTRON SYSTEM (eV)
  ---------------------------------------------------
  free  energy   TOTEN  =      -290.16491688 eV
  energy  without entropy=     -290.09544972  energy(sigma->0) =     -290.13018330
  Edisp (eV):   -1.12437
  in kB      -1.50921    -1.50921     0.00075     0.00000     0.00000     0.00000
  external pressure =       -1.01 kB  Pullay stress =        0.00 kB
 VOLUME and BASIS-vectors are now :
 -----------------------------------------------------------------------------
  energy-cutoff  :      600.00
  volume of cell :      493.02
      direct lattice vectors                 reciprocal lattice vectors
    -8.161328937  0.000000000 -0.000000000    -0.122529065  0.000000000 -0.067550726
     0.000000000  8.161328937  0.000000000     0.000000000  0.122529065 -0.067550726
     4.080664468 -4.080664468 -7.401844905     0.000000000  0.000000000 -0.135101453
  length of vectors
     8.161328937  8.161328937  9.385678079     0.139915947  0.139915947  0.135101453

VASP's OUTCAR for Ca5Sn3H, relaxed in r2SCAN+rVV10
  FREE ENERGIE OF THE ION-ELECTRON SYSTEM (eV)
  ---------------------------------------------------
  free  energy   TOTEN  =      -283.7802648452 eV
  energy  without entropy=     -283.7113549245  energy(sigma->0) =     -283.74580988
  in kB       -1.5592813     -1.5592813     -0.1787841      0.0000000      0.0000000      0.0000000
  external PRESSURE =      -1.0991156 kB  Pullay stress =       0.0000000 kB
 VOLUME and BASIS-vectors are now :
 -----------------------------------------------------------------------------
  energy-cutoff  :      600.00
  volume of cell :      491.24
      direct lattice vectors                 reciprocal lattice vectors
     0.000000000 -8.153634052  0.000000000     0.000000000 -0.122644700  0.067666893
    -8.153634052  0.000000000  0.000000000    -0.122644700 -0.000000000 -0.067666893
     4.076817026 -4.076817026 -7.389137827     0.000000000 -0.000000000 -0.135333786
  length of vectors
     8.153634052  8.153634052  9.372311985     0.140073305  0.140073305  0.135333786

VASP's OUTCAR for Rb, relaxed in r2SCAN+D3(BJ)
  FREE ENERGIE OF THE ION-ELECTRON SYSTEM (eV)
  ---------------------------------------------------
  free  energy   TOTEN  =       -16.20506706 eV
  energy  without entropy=      -16.20140644  energy(sigma->0) =      -16.20323675
 Edisp (eV)   -0.04661
  in kB       0.34558     0.34558     0.34558    -0.00000     0.00000    -0.00000
  external pressure =        0.35 kB  Pullay stress =        0.00 kB
 VOLUME and BASIS-vectors are now :
 -----------------------------------------------------------------------------
  energy-cutoff  :      600.00
  volume of cell :       91.59
      direct lattice vectors                 reciprocal lattice vectors
    -0.000000000  3.577772950  3.577772950    -0.139751741  0.139751741  0.139751741
     3.577772950  0.000000000  3.577772950     0.139751741 -0.139751741  0.139751741
     3.577772950  3.577772950  0.000000000     0.139751741  0.139751741 -0.139751741
  length of vectors
     5.059735030  5.059735030  5.059735030     0.242057116  0.242057116  0.242057116

VASP's OUTCAR for Rb, relaxed in r2SCAN+D4
  FREE ENERGIE OF THE ION-ELECTRON SYSTEM (eV)
  ---------------------------------------------------
  free  energy   TOTEN  =       -16.18022911 eV
  energy  without entropy=      -16.17654931  energy(sigma->0) =      -16.17838921
  Edisp (eV):   -0.02083
  in kB       0.32864     0.32864     0.32864     0.00000    -0.00000     0.00000
  external pressure =        0.33 kB  Pullay stress =        0.00 kB
 VOLUME and BASIS-vectors are now :
 -----------------------------------------------------------------------------
  energy-cutoff  :      600.00
  volume of cell :       93.07
      direct lattice vectors                 reciprocal lattice vectors
    -0.000000000  3.596897615  3.596897615    -0.139008683  0.139008683  0.139008683
     3.596897615  0.000000000  3.596897615     0.139008683 -0.139008683  0.139008683
     3.596897615  3.596897615  0.000000000     0.139008683  0.139008683 -0.139008683
  length of vectors
     5.086781389  5.086781389  5.086781389     0.240770102  0.240770102  0.240770102

VASP's OUTCAR for Rb, relaxed in r2SCAN+rVV10
  FREE ENERGIE OF THE ION-ELECTRON SYSTEM (eV)
  ---------------------------------------------------
  free  energy   TOTEN  =       -15.8649662807 eV
  energy  without entropy=      -15.8612959487  energy(sigma->0) =      -15.86313111
  in kB       -0.1473438     -0.1473438     -0.1473438      0.0000000      0.0000000      0.0000000
  external PRESSURE =      -0.1473438 kB  Pullay stress =       0.0000000 kB
 VOLUME and BASIS-vectors are now :
 -----------------------------------------------------------------------------
  energy-cutoff  :      600.00
  volume of cell :       93.01
      direct lattice vectors                 reciprocal lattice vectors
    -0.000000000  3.596069646  3.596069646    -0.139040689  0.139040689  0.139040689
     3.596069646  0.000000000  3.596069646     0.139040689 -0.139040689  0.139040689
     3.596069646  3.596069646 -0.000000000     0.139040689  0.139040689 -0.139040689
  length of vectors
     5.085610465  5.085610465  5.085610465     0.240825537  0.240825537  0.240825537
